# More states and competing phases in DFT: KRbAgSn3F9

DFT here is VASP in r²SCAN+rVV10.

S16, as DFT relaxed it:
P-1; a 7.502, b 12.447, c 12.656, α 112.2, β 91.2, γ 96.2
K 2i 0.380 0.424 0.831
K 2i 0.879 0.922 0.336
Rb 2i 0.861 0.313 0.933
Rb 2i 0.364 0.810 0.434
Ag 2i 0.814 0.685 0.693
Ag 2i 0.264 0.101 0.113
Sn 2i 0.890 0.170 0.178
Sn 2i 0.653 0.767 0.006
Sn 2i 0.896 0.507 0.748
Sn 2i 0.446 0.634 0.647
Sn 2i 0.149 0.273 0.501
Sn 2i 0.396 0.005 0.250
F 2i 0.257 0.511 0.654
F 2i 0.705 0.263 0.148
F 2i 0.298 0.604 0.228
F 2i 0.063 0.481 0.858
F 2i 0.528 0.162 0.861
F 2i 0.485 0.625 0.992
F 2i 0.184 0.372 0.080
F 2i 0.881 0.096 0.002
F 2i 0.203 0.239 0.862
F 2i 0.739 0.028 0.177
F 2i 0.266 0.750 0.652
F 2i 0.797 0.105 0.722
F 2i 0.563 0.983 0.362
F 2i 0.036 0.657 0.370
F 2i 0.985 0.127 0.488
F 2i 0.671 0.865 0.587
F 2i 0.410 0.584 0.476
F 2i 0.709 0.737 0.368
Rb has 10 F at 2.83–3.23 Å; K has 7 F at 2.54–3.02 Å; Ag has 1 or 5 F at 2.45–3.81 Å; Sn has 3 or 4 F at 1.99–2.27 Å; Ag–Sn contacts of 2.66–2.69 Å.

The relaxation of S16 on the coarser k-mesh, printed by the script:
step   energy/eV  volume/Å³  force/(eV/Å)  pressure/GPa  cycles
   1  -714.79882   1086.172        0.5574          0.98      19
   2  -714.75057    1064.59        0.5616         1.725      25
   3  -714.92988   1085.447        0.0731         0.107      41
   4  -714.92743   1088.391        0.1096         0.004      18
   5  -714.93382   1090.066        0.0394        -0.155      29
   6  -714.93645   1087.771        0.0529        -0.092      18
   7  -714.93894   1085.243        0.0343        -0.016      31

VASP's OSZICAR for S16, on the final 3×2×2 k-mesh:
       N       E                     dE             d eps       ncg     rms          rms(c)
DAV:   1    -0.714820878132E+03   -0.71482E+03   -0.14446E+01  9380   0.371E+01    0.662E+01
DAV:   2    -0.714870144284E+03   -0.49266E-01   -0.37584E+00 10290   0.151E+01    0.482E+01
DAV:   3    -0.714959210086E+03   -0.89066E-01   -0.11283E+00 11200   0.776E+00    0.287E+01
DAV:   4    -0.714939610962E+03    0.19599E-01   -0.32517E-01 11200   0.513E+00    0.119E+01
DAV:   5    -0.714946929284E+03   -0.73183E-02   -0.95671E-02 11200   0.170E+00    0.694E+00
DAV:   6    -0.714947997454E+03   -0.10682E-02   -0.28067E-02 11200   0.911E-01    0.340E+00
DAV:   7    -0.714948069577E+03   -0.72122E-04   -0.12412E-02 11200   0.615E-01    0.707E-01
DAV:   8    -0.714948389479E+03   -0.31990E-03   -0.60972E-03 11200   0.437E-01    0.287E-01
DAV:   9    -0.714948752534E+03   -0.36306E-03   -0.35794E-03 11200   0.290E-01    0.467E-01
DAV:  10    -0.714948972153E+03   -0.21962E-03   -0.21825E-03 11200   0.209E-01    0.422E-01
DAV:  11    -0.714949082462E+03   -0.11031E-03   -0.13531E-03 10690   0.173E-01    0.288E-02
DAV:  12    -0.714949180732E+03   -0.98270E-04   -0.81237E-04  8860   0.127E-01    0.946E-02
DAV:  13    -0.714949241355E+03   -0.60623E-04   -0.50453E-04  7720   0.109E-01    0.493E-02
DAV:  14    -0.714949285268E+03   -0.43912E-04   -0.31467E-04  6670   0.862E-02    0.122E-02
DAV:  15    -0.714949303148E+03   -0.17880E-04   -0.18554E-04  5870   0.730E-02    0.267E-02
DAV:  16    -0.714949315580E+03   -0.12433E-04   -0.12432E-04  5530   0.617E-02
   1 F= -.71494932E+03 E0= -.71494932E+03  d E =-.844308E-64

S36, as DFT relaxed it:
P1; a 7.484, b 7.537, c 10.875, α 84.9, β 73.2, γ 67.6
K 0.249 0.919 0.767
K 0.164 0.431 0.950
Rb 0.657 0.933 0.976
Rb 0.757 0.424 0.733
Ag 0.073 0.803 0.362
Ag 0.373 0.401 0.343
Sn 0.415 0.865 0.366
Sn 0.940 0.506 0.351
Sn 0.316 0.407 0.594
Sn 0.811 0.927 0.596
Sn 0.600 0.434 0.111
Sn 0.084 0.950 0.124
F 0.473 0.986 0.499
F 0.700 0.753 0.246
F 0.519 0.349 0.972
F 0.625 0.836 0.732
F 0.839 0.152 0.059
F 0.899 0.012 0.731
F 0.350 0.557 0.722
F 0.650 0.584 0.461
F 0.936 0.360 0.208
F 0.401 0.723 0.077
F 0.399 0.100 0.255
F 0.242 0.071 0.988
F 0.790 0.522 0.977
F 0.068 0.792 0.990
F 0.987 0.276 0.464
F 0.019 0.632 0.646
F 0.578 0.201 0.647
F 0.171 0.279 0.734
Rb has 10 F at 2.84–3.30 Å; K has 7 F at 2.55–3.03 Å; Ag has 1 or 5 F at 2.46–3.79 Å; Sn has 3 or 4 F at 1.98–2.30 Å; Ag–Sn contacts of 2.64–2.66 Å.

The relaxation of S36 on the coarser k-mesh, printed by the script:
step   energy/eV  volume/Å³  force/(eV/Å)  pressure/GPa  cycles
   1  -357.35497    543.377        0.5519         1.004      20
   2  -357.33471     532.58        0.5549         1.721      22
   3  -357.42298    541.493        0.0807         0.065      29
   4  -357.42335    542.286        0.0774         0.011      21
   5  -357.42832    542.681        0.0248         -0.03       5

VASP's OSZICAR for S36, on the final 4×4×3 k-mesh:
       N       E                     dE             d eps       ncg     rms          rms(c)
DAV:   1    -0.358827269466E+03   -0.35883E+03   -0.26640E+01 16968   0.683E+01    0.780E+01
DAV:   2    -0.357388558586E+03    0.14387E+01   -0.58813E+00 17496   0.484E+01    0.498E+01
DAV:   3    -0.357537339847E+03   -0.14878E+00   -0.21888E+00 18192   0.158E+01    0.277E+00
DAV:   4    -0.357433176604E+03    0.10416E+00   -0.81132E-01 17584   0.153E+01    0.385E+00
DAV:   5    -0.357439537301E+03   -0.63607E-02   -0.10144E-01 18096   0.341E+00    0.912E-01
DAV:   6    -0.357441995934E+03   -0.24586E-02   -0.25877E-02 18512   0.118E+00    0.292E+00
DAV:   7    -0.357442423572E+03   -0.42764E-03   -0.10513E-02 18512   0.867E-01    0.109E+00
DAV:   8    -0.357442888763E+03   -0.46519E-03   -0.43750E-03 18512   0.410E-01    0.110E+00
DAV:   9    -0.357443029031E+03   -0.14027E-03   -0.23552E-03 18512   0.396E-01    0.397E-01
DAV:  10    -0.357443137463E+03   -0.10843E-03   -0.13378E-03 18456   0.208E-01    0.196E-02
DAV:  11    -0.357443232975E+03   -0.95512E-04   -0.80351E-04 17536   0.185E-01    0.183E-01
DAV:  12    -0.357443275096E+03   -0.42121E-04   -0.51612E-04 12896   0.122E-01    0.150E-01
DAV:  13    -0.357443335137E+03   -0.60041E-04   -0.32739E-04 12432   0.118E-01    0.706E-02
DAV:  14    -0.357443355728E+03   -0.20591E-04   -0.19832E-04 11192   0.790E-02    0.168E-02
DAV:  15    -0.357443368590E+03   -0.12862E-04   -0.12039E-04 10608   0.738E-02    0.128E-02
DAV:  16    -0.357443378035E+03   -0.94447E-05   -0.72784E-05  9976   0.527E-02    0.287E-02
DAV:  17    -0.357443382440E+03   -0.44049E-05   -0.42212E-05  8792   0.516E-02
   1 F= -.35744338E+03 E0= -.35744338E+03  d E =-.543113E-70

S3, as DFT relaxed it:
P1; a 7.445, b 7.445, c 11.206, α 71.7, β 84.0, γ 68.8
K 0.648 0.059 0.213
K 0.151 0.963 0.400
Rb 0.144 0.563 0.194
Rb 0.656 0.465 0.406
Ag 0.181 0.237 0.804
Ag 0.535 0.879 0.803
Sn 0.219 0.775 0.797
Sn 0.652 0.623 0.040
Sn 0.153 0.398 0.557
Sn 0.643 0.192 0.809
Sn 0.136 0.138 0.050
Sn 0.672 0.877 0.565
F 0.399 0.475 0.783
F 0.891 0.655 0.493
F 0.083 0.784 0.649
F 0.059 0.316 0.429
F 0.259 0.584 0.426
F 0.740 0.717 0.167
F 0.911 0.371 0.112
F 0.108 0.607 0.935
F 0.542 0.443 0.174
F 0.949 0.007 0.822
F 0.428 0.186 0.520
F 0.741 0.370 0.668
F 0.520 0.853 0.435
F 0.784 0.056 0.430
F 0.281 0.163 0.180
F 0.363 0.841 0.085
F 0.706 0.253 0.957
F 0.014 0.969 0.182
Rb has 9 F at 2.77–3.05 Å; K has 7 F at 2.57–2.84 Å; Ag has 0 or 2 F at 2.76–2.80 Å; Sn has 4 F at 1.98–2.30 Å; Ag–Sn contacts of 2.64 Å.

The relaxation of S3 on the coarser k-mesh, printed by the script:
step   energy/eV  volume/Å³  force/(eV/Å)  pressure/GPa  cycles
   1   -357.3665    549.292         0.562         1.006      21
   2  -357.34618    560.341        0.5542         0.355      22
   3  -357.41717    549.421        0.0633          0.09      24
   4  -357.41444    550.708        0.0904        -0.098      28
   5  -357.42135    549.931        0.0254          0.01      26

VASP's OSZICAR for S3, on the final 4×4×2 k-mesh:
       N       E                     dE             d eps       ncg     rms          rms(c)
DAV:   1    -0.357362928185E+03   -0.35736E+03   -0.66028E+00 12720   0.318E+01    0.290E+01
DAV:   2    -0.357415320507E+03   -0.52392E-01   -0.87259E-01 14056   0.832E+00    0.219E+01
DAV:   3    -0.357442531662E+03   -0.27211E-01   -0.32531E-01 14216   0.658E+00    0.187E+01
DAV:   4    -0.357432924957E+03    0.96067E-02   -0.11707E-01 14232   0.469E+00    0.489E+00
DAV:   5    -0.357435533845E+03   -0.26089E-02   -0.33715E-02 14208   0.134E+00    0.350E+00
DAV:   6    -0.357436075578E+03   -0.54173E-03   -0.10568E-02 14240   0.739E-01    0.277E+00
DAV:   7    -0.357435977090E+03    0.98489E-04   -0.44694E-03 14192   0.443E-01    0.813E-01
DAV:   8    -0.357435890762E+03    0.86327E-04   -0.21386E-03 14240   0.426E-01    0.117E-01
DAV:   9    -0.357435988896E+03   -0.98134E-04   -0.12534E-03 14240   0.226E-01    0.304E-02
DAV:  10    -0.357436079072E+03   -0.90175E-04   -0.68394E-04 13656   0.169E-01    0.216E-01
DAV:  11    -0.357436103688E+03   -0.24617E-04   -0.40768E-04 11120   0.124E-01    0.171E-01
DAV:  12    -0.357436110876E+03   -0.71874E-05   -0.24770E-04  9704   0.100E-01    0.195E-02
DAV:  13    -0.357436123349E+03   -0.12473E-04   -0.14920E-04  9096   0.776E-02    0.209E-02
DAV:  14    -0.357436134778E+03   -0.11429E-04   -0.92782E-05  8504   0.642E-02    0.602E-03
DAV:  15    -0.357436144264E+03   -0.94854E-05   -0.54902E-05  7688   0.530E-02    0.938E-03
DAV:  16    -0.357436150020E+03   -0.57558E-05   -0.29978E-05  6704   0.466E-02
   1 F= -.35743615E+03 E0= -.35743615E+03  d E =-.207217E-25

S5, as DFT relaxed it:
P1; a 8.427, b 11.232, c 12.241, α 74.9, β 90.0, γ 79.2
K 0.158 0.898 0.886
K 0.659 0.890 0.902
K 0.858 0.090 0.094
K 0.358 0.087 0.600
Rb 0.356 0.094 0.099
Rb 0.858 0.088 0.601
Rb 0.660 0.892 0.406
Rb 0.162 0.883 0.386
Ag 0.973 0.492 0.241
Ag 0.124 0.488 0.743
Ag 0.475 0.490 0.737
Ag 0.622 0.491 0.243
Sn 0.454 0.736 0.693
Sn 0.074 0.245 0.316
Sn 0.238 0.495 0.953
Sn 0.737 0.490 0.033
Sn 0.554 0.255 0.311
Sn 0.938 0.725 0.698
Sn 0.953 0.738 0.169
Sn 0.055 0.252 0.810
Sn 0.732 0.491 0.455
Sn 0.232 0.486 0.532
Sn 0.575 0.243 0.813
Sn 0.437 0.728 0.172
F 0.908 0.860 0.780
F 0.619 0.125 0.225
F 0.730 0.638 0.900
F 0.495 0.504 0.963
F 0.116 0.110 0.460
F 0.424 0.870 0.775
F 0.925 0.874 0.025
F 0.089 0.119 0.958
F 0.191 0.774 0.704
F 0.830 0.207 0.347
F 0.303 0.358 0.093
F 0.213 0.646 0.013
F 0.997 0.486 0.020
F 0.790 0.344 0.966
F 0.683 0.799 0.666
F 0.080 0.121 0.224
F 0.614 0.112 0.961
F 0.405 0.863 0.026
F 0.437 0.854 0.262
F 0.117 0.120 0.725
F 0.498 0.462 0.526
F 0.700 0.632 0.526
F 0.332 0.205 0.842
F 0.898 0.866 0.257
F 0.400 0.866 0.545
F 0.585 0.124 0.461
F 0.690 0.775 0.138
F 0.586 0.111 0.729
F 0.811 0.349 0.589
F 0.988 0.511 0.461
F 0.243 0.622 0.394
F 0.272 0.335 0.473
F 0.182 0.800 0.172
F 0.835 0.182 0.813
F 0.334 0.182 0.312
F 0.935 0.850 0.546
Rb has 8 or 9 F at 2.73–3.07 Å; K has 7 or 8 F at 2.56–2.91 Å; Ag has 0 or 2 F at 2.68–2.82 Å; Sn has 4 F at 1.98–2.31 Å; Ag–Sn contacts of 2.65 Å.

The relaxation of S5 on the coarser k-mesh, printed by the script:
step   energy/eV  volume/Å³  force/(eV/Å)  pressure/GPa  cycles
   1  -714.76991   1097.298        0.5613         0.988      19
   2   -714.7278   1118.389        0.5517         0.346      25
   3  -714.87416   1098.036        0.0503         -0.03       5
   4  -714.85737   1097.871        0.1574        -0.162      30
   5   -714.8869    1097.27        0.0353        -0.056      20

VASP's OSZICAR for S5, on the final 3×2×2 k-mesh:
       N       E                     dE             d eps       ncg     rms          rms(c)
DAV:   1    -0.715310045159E+03   -0.71531E+03   -0.24095E+01 10480   0.343E+01    0.908E+01
DAV:   2    -0.714802948327E+03    0.50710E+00   -0.37441E+00 10940   0.211E+01    0.597E+01
DAV:   3    -0.714898426976E+03   -0.95479E-01   -0.14259E+00 11040   0.803E+00    0.101E+01
DAV:   4    -0.714860380703E+03    0.38046E-01   -0.45110E-01 11140   0.738E+00    0.991E+00
DAV:   5    -0.714867905560E+03   -0.75249E-02   -0.11196E-01 11200   0.176E+00    0.225E+00
DAV:   6    -0.714869585423E+03   -0.16799E-02   -0.30100E-02 11200   0.126E+00    0.251E+00
DAV:   7    -0.714870186888E+03   -0.60147E-03   -0.12862E-02 11200   0.564E-01    0.147E+00
DAV:   8    -0.714870385407E+03   -0.19852E-03   -0.64285E-03 11200   0.401E-01    0.102E-01
DAV:   9    -0.714870913328E+03   -0.52792E-03   -0.38860E-03 11200   0.304E-01    0.753E-01
DAV:  10    -0.714871028707E+03   -0.11538E-03   -0.22777E-03 11080   0.227E-01    0.345E-01
DAV:  11    -0.714871127820E+03   -0.99113E-04   -0.13484E-03  9270   0.168E-01    0.337E-01
DAV:  12    -0.714871237179E+03   -0.10936E-03   -0.81431E-04  7270   0.135E-01    0.123E-01
DAV:  13    -0.714871310791E+03   -0.73613E-04   -0.52886E-04  7070   0.104E-01    0.110E-02
DAV:  14    -0.714871365877E+03   -0.55086E-04   -0.34897E-04  6580   0.902E-02    0.745E-02
DAV:  15    -0.714871389075E+03   -0.23197E-04   -0.21932E-04  5890   0.750E-02    0.822E-02
DAV:  16    -0.714871402847E+03   -0.13772E-04   -0.13574E-04  5290   0.643E-02
   1 F= -.71487140E+03 E0= -.71487140E+03  d E =-.426859E-75

S6, as DFT relaxed it:
P1; a 8.425, b 11.258, c 12.238, α 105.8, β 90.0, γ 100.7
K 0.841 0.898 0.114
K 0.341 0.893 0.098
K 0.140 0.082 0.407
K 0.642 0.088 0.394
Rb 0.642 0.091 0.892
Rb 0.144 0.099 0.917
Rb 0.339 0.887 0.589
Rb 0.838 0.881 0.612
Ag 0.023 0.489 0.754
Ag 0.879 0.490 0.253
Ag 0.528 0.491 0.260
Ag 0.376 0.490 0.755
Sn 0.545 0.737 0.303
Sn 0.923 0.244 0.676
Sn 0.763 0.493 0.043
Sn 0.264 0.493 0.966
Sn 0.444 0.252 0.682
Sn 0.061 0.728 0.298
Sn 0.046 0.736 0.829
Sn 0.944 0.252 0.207
Sn 0.266 0.487 0.542
Sn 0.766 0.486 0.464
Sn 0.424 0.244 0.205
Sn 0.563 0.727 0.826
F 0.093 0.867 0.223
F 0.383 0.124 0.768
F 0.270 0.646 0.096
F 0.509 0.511 0.036
F 0.886 0.105 0.533
F 0.575 0.871 0.222
F 0.073 0.871 0.976
F 0.883 0.124 0.055
F 0.809 0.774 0.290
F 0.168 0.205 0.648
F 0.694 0.357 0.901
F 0.792 0.646 0.988
F 0.002 0.483 0.975
F 0.216 0.360 0.046
F 0.317 0.800 0.333
F 0.917 0.122 0.770
F 0.417 0.120 0.053
F 0.595 0.865 0.972
F 0.560 0.849 0.733
F 0.908 0.116 0.285
F 0.501 0.458 0.474
F 0.298 0.621 0.462
F 0.668 0.207 0.217
F 0.103 0.862 0.740
F 0.601 0.865 0.453
F 0.410 0.120 0.532
F 0.308 0.773 0.861
F 0.385 0.107 0.281
F 0.190 0.334 0.414
F 0.013 0.508 0.532
F 0.758 0.621 0.606
F 0.732 0.334 0.521
F 0.818 0.801 0.827
F 0.164 0.181 0.174
F 0.664 0.179 0.678
F 0.064 0.853 0.452
Rb has 8 F at 2.72–3.04 Å; K has 8 F at 2.58–2.88 Å; Ag has 0 or 2 F at 2.73–2.82 Å; Sn has 4 F at 1.98–2.32 Å; Ag–Sn contacts of 2.64–2.65 Å.

The relaxation of S6 on the coarser k-mesh, printed by the script:
step   energy/eV  volume/Å³  force/(eV/Å)  pressure/GPa  cycles
   1  -714.76163   1097.569        0.5624         0.985      19
   2  -714.71224   1075.751         0.555         1.705      18
   3    -714.865   1097.099        0.0682        -0.019      26
   4  -714.85504   1096.087        0.1429        -0.087      19
   5  -714.87781    1096.52        0.0568         0.009      21
   6  -714.87186   1095.936        0.0685         0.019       5
   7   -714.8791   1095.626        0.0456         0.055      35
   8  -714.87997   1096.043        0.0366        -0.007       5

VASP's OSZICAR for S6, on the final 3×2×2 k-mesh:
       N       E                     dE             d eps       ncg     rms          rms(c)
DAV:   1    -0.715289667681E+03   -0.71529E+03   -0.23467E+01 10520   0.335E+01    0.902E+01
DAV:   2    -0.714804146339E+03    0.48552E+00   -0.36692E+00 10980   0.197E+01    0.595E+01
DAV:   3    -0.714896154938E+03   -0.92009E-01   -0.14064E+00 11060   0.785E+00    0.109E+01
DAV:   4    -0.714855624610E+03    0.40530E-01   -0.44539E-01 11040   0.715E+00    0.100E+01
DAV:   5    -0.714862820439E+03   -0.71958E-02   -0.11195E-01 11200   0.183E+00    0.949E-01
DAV:   6    -0.714864760980E+03   -0.19405E-02   -0.30418E-02 11160   0.134E+00    0.304E+00
DAV:   7    -0.714865274503E+03   -0.51352E-03   -0.13180E-02 11200   0.575E-01    0.162E+00
DAV:   8    -0.714865518079E+03   -0.24358E-03   -0.63483E-03 11200   0.411E-01    0.799E-01
DAV:   9    -0.714865906253E+03   -0.38817E-03   -0.36364E-03 11200   0.301E-01    0.896E-01
DAV:  10    -0.714866011338E+03   -0.10509E-03   -0.21000E-03 11080   0.220E-01    0.543E-01
DAV:  11    -0.714866070757E+03   -0.59419E-04   -0.12740E-03  9820   0.159E-01    0.288E-01
DAV:  12    -0.714866185483E+03   -0.11473E-03   -0.75253E-04  7170   0.129E-01    0.924E-02
DAV:  13    -0.714866266224E+03   -0.80740E-04   -0.47741E-04  7120   0.988E-02    0.115E-02
DAV:  14    -0.714866299287E+03   -0.33064E-04   -0.31569E-04  6670   0.858E-02    0.206E-02
DAV:  15    -0.714866323338E+03   -0.24051E-04   -0.19689E-04  5890   0.705E-02    0.392E-02
DAV:  16    -0.714866337745E+03   -0.14407E-04   -0.12200E-04  5260   0.621E-02
   1 F= -.71486634E+03 E0= -.71486634E+03  d E =-.211101E-19

S9, as DFT relaxed it:
P1; a 8.420, b 11.270, c 12.227, α 105.7, β 90.0, γ 100.9
K 0.031 0.091 0.914
K 0.735 0.895 0.098
K 0.231 0.888 0.110
K 0.530 0.086 0.898
Rb 0.531 0.093 0.394
Rb 0.233 0.892 0.617
Rb 0.732 0.887 0.594
Rb 0.031 0.088 0.415
Ag 0.491 0.493 0.756
Ag 0.343 0.486 0.263
Ag 0.992 0.488 0.256
Ag 0.841 0.494 0.753
Sn 0.448 0.732 0.304
Sn 0.309 0.255 0.708
Sn 0.113 0.490 0.046
Sn 0.612 0.490 0.966
Sn 0.827 0.248 0.707
Sn 0.926 0.725 0.301
Sn 0.950 0.739 0.827
Sn 0.326 0.241 0.182
Sn 0.597 0.491 0.544
Sn 0.097 0.490 0.468
Sn 0.811 0.250 0.183
Sn 0.432 0.731 0.828
F 0.964 0.862 0.223
F 0.796 0.112 0.785
F 0.371 0.493 0.030
F 0.868 0.487 0.983
F 0.307 0.126 0.557
F 0.487 0.863 0.220
F 0.988 0.872 0.975
F 0.296 0.106 0.036
F 0.709 0.799 0.337
F 0.563 0.208 0.717
F 0.095 0.343 0.909
F 0.670 0.639 0.102
F 0.166 0.637 0.982
F 0.590 0.341 0.027
F 0.205 0.770 0.290
F 0.279 0.123 0.792
F 0.776 0.115 0.035
F 0.468 0.868 0.974
F 0.489 0.858 0.738
F 0.269 0.113 0.268
F 0.850 0.460 0.526
F 0.365 0.521 0.487
F 0.061 0.204 0.150
F 0.962 0.870 0.744
F 0.456 0.860 0.454
F 0.773 0.125 0.553
F 0.210 0.800 0.830
F 0.806 0.120 0.269
F 0.560 0.350 0.404
F 0.131 0.632 0.608
F 0.682 0.629 0.477
F 0.111 0.349 0.533
F 0.705 0.779 0.857
F 0.554 0.180 0.182
F 0.053 0.182 0.675
F 0.990 0.848 0.455
Rb has 8 F at 2.72–3.06 Å; K has 8 F at 2.58–2.90 Å; Ag has 0 or 2 F at 2.66–2.88 Å; Sn has 4 F at 1.98–2.32 Å; Ag–Sn contacts of 2.64–2.65 Å.

The relaxation of S9 on the coarser k-mesh, printed by the script:
step   energy/eV  volume/Å³  force/(eV/Å)  pressure/GPa  cycles
   1  -714.73335    1098.02        0.5586         0.988      20
   2  -714.68327   1076.192        0.5478         1.703      31
   3  -714.84015   1098.323        0.0621         0.055      20
   4  -714.81836   1099.203        0.1571        -0.235      21
   5  -714.85176   1098.387        0.0406        -0.107      17
   6  -714.84908   1095.423        0.0739         0.067      46
   7   -714.8526   1095.093        0.0254         0.058      34

VASP's OSZICAR for S9, on the final 3×2×2 k-mesh:
       N       E                     dE             d eps       ncg     rms          rms(c)
DAV:   1    -0.715257558200E+03   -0.71526E+03   -0.23103E+01 10450   0.355E+01    0.890E+01
DAV:   2    -0.714777226023E+03    0.48033E+00   -0.34831E+00 10900   0.217E+01    0.560E+01
DAV:   3    -0.714852439052E+03   -0.75213E-01   -0.12485E+00 11080   0.783E+00    0.306E+00
DAV:   4    -0.714827169249E+03    0.25270E-01   -0.39208E-01 11160   0.714E+00    0.600E+00
DAV:   5    -0.714832960966E+03   -0.57917E-02   -0.84937E-02 11200   0.169E+00    0.700E-01
DAV:   6    -0.714835593063E+03   -0.26321E-02   -0.30515E-02 11200   0.899E-01    0.344E+00
DAV:   7    -0.714837504492E+03   -0.19114E-02   -0.16773E-02 11200   0.571E-01    0.542E+00
DAV:   8    -0.714838612917E+03   -0.11084E-02   -0.10031E-02 11200   0.416E-01    0.722E+00
DAV:   9    -0.714837785007E+03    0.82791E-03   -0.55112E-03 11200   0.379E-01    0.507E+00
DAV:  10    -0.714837618308E+03    0.16670E-03   -0.25157E-03 11200   0.214E-01    0.437E+00
DAV:  11    -0.714837700171E+03   -0.81863E-04   -0.13232E-03  9730   0.167E-01    0.431E+00
DAV:  12    -0.714837239611E+03    0.46056E-03   -0.13521E-03 10730   0.175E-01    0.189E+00
DAV:  13    -0.714837211993E+03    0.27618E-04   -0.79801E-04  7000   0.109E-01    0.747E-01
DAV:  14    -0.714837215864E+03   -0.38706E-05   -0.40596E-04  6920   0.879E-02    0.586E-01
DAV:  15    -0.714837251017E+03   -0.35153E-04   -0.25349E-04  5860   0.708E-02    0.910E-02
DAV:  16    -0.714837252311E+03   -0.12936E-05   -0.14804E-04  5580   0.652E-02
   1 F= -.71483725E+03 E0= -.71483725E+03  d E =-.500270E-19
